# Charges and bonding: Be3V3Cu2IO12, polymorph S7

The nominal charges in Be3V3Cu2IO12 are Be +2, V +5, Cu +2, I -1 and O -2.

Charges and bonding of Be3V3Cu2IO12 in polymorph S7
Structure: S7 (P1), 42 atoms
Spins: parallel, the lowest order found in this cell; U − J: Cu 3.4 eV, as calculated in VASP for this composition, chosen within the range tried to match HSE06's moment
Method: Bader basins of the density in r²SCAN+U with rVV10, by critic2

Bader charges (e) and basin volumes (Å³), as each element's mean (± is the change with lighter settings and to HSE06, and at least 0.01)
Be: +1.74 ± 0.01, nominal charge +2, volume 1.4
V: +2.26 ± 0.07, nominal charge +5, volume 7.7
Cu: +1.13 ± 0.01, nominal charge +2, volume 11.9, sites from +1.09 to +1.14
I: -0.24 ± 0.01, nominal charge -1, volume 43.6, sites from -0.26 to -0.22
O: -1.17 ± 0.02, nominal charge -2, volume 16.2, sites from -1.25 to -1.08
Nominal charges are assumed with the formula, for every polymorph alike, and need not be this structure's oxidation states

Hirshfeld charges (e), as each element's mean
Be +0.16, V +0.60, Cu +0.55, I +0.05, O -0.29

Least density on the line between neighbours (e/Å³), as a mean, with their mean distance and the ELF there
V–O: 1.34 at 1.71 Å, ELF 0.31
Cu–O: 0.57 at 1.98 Å, ELF 0.14
Be–O: 0.52 at 1.63 Å, ELF 0.64
Cu–I: 0.41 at 2.57 Å, ELF 0.35
Be–Cu: 0.22 at 2.55 Å, ELF 0.09
Only the outer shell of Be counts in this ELF, which raises it beside that element even where a bond is ionic. A high value there doesn't show covalent bonding.

Range of the smooth density's electrostatic energy at the nuclei, among each element's sites (eV; not core levels: no exchange, correlation or one-centre terms)
Be 0.31, V 0.69, Cu 0.20, I 0.18, O 1.03

Moments of 0.1 μB or more, in spheres (radii Cu 0.84 Å, I 1.14 Å; the spin outside is missed, so projected moments can be larger)
Cu +0.69, +0.69, +0.66, +0.70; I +0.12, +0.13

Wall time and hardware
r²SCAN+rVV10+U, self-consistent (for the charges), in VASP at 600 eV, 42 atoms of S7 (P1), 8 k-points, 204 bands: 1841 s on 16 CPU cores (AMD EPYC)
r²SCAN+rVV10+U, ELF of converged orbitals (for the charges), in VASP at 600 eV, 42 atoms of S7 (P1), 8 k-points, 204 bands: 16 s on 16 CPU cores (AMD EPYC)
r²SCAN+U, self-consistent (for the charges' error bars), in VASP at 500 eV, 42 atoms of S7 (P1), 4 k-points, 202 bands: 574 s on 16 CPU cores (AMD EPYC)
HSE06, self-consistent from converged r²SCAN+U orbitals (for the charges' error bars), in VASP at 500 eV, 42 atoms of S7 (P1), 4 k-points, 180 bands: 3145 s on 16 CPU cores (AMD EPYC)
Bader basins in critic2, 42 atoms of S7 (P1), grid 120×120×144: 9.8 s with 16 CPU threads (AMD EPYC)
Hirshfeld charges in critic2, 42 atoms of S7 (P1), grid 120×120×144: 15.6 s with 16 CPU threads (AMD EPYC)
